# A pull to the peak of the stress for F1-1: K2Ti3Al4SN8

Its self-consistent runs, the preliminary ones and those for corrections included. Energies and band edges depend on the cutoff and k-points, and different programs and functionals share no zero. A gap that is reported also takes in k-points off these meshes
| Program | Functional | Cutoff (eV) | Cell | Å³/atom | k-points | Energy (eV) | Band edges on its mesh (eV) | Pressure (GPa) | Largest force (eV/Å) |
| --- | --- | --- | --- | --- | --- | --- | --- | --- | --- |
| Our DFT code | r2scan+rvv10 | 500 | K4Al8Ti6N16S2 | 13.773 | 32 | −33526.10749 |  | 0.002 | 0.0040 |
| Our DFT code | r2scan+rvv10 | 500 | K4Al8Ti6N16S2 | 13.773 | 73 | −33526.10526 |  | 0.003 | 0.0133 |
| Our DFT code | r2scan+rvv10 | 500 | K4Al8Ti6N16S2 | 13.833 | 48 | −33526.07282 |  | −0.692 | 0.0014 |
| Our DFT code | r2scan+rvv10 | 500 | K4Al8Ti6N16S2 | 13.972 | 48 | −33526.05645 |  | −1.386 | 0.0023 |
| Our DFT code | r2scan+rvv10 | 500 | K4Al8Ti6N16S2 | 13.972 | 48 | −33526.02964 |  | −1.969 | 0.0013 |
| Our DFT code | r2scan+rvv10 | 500 | K4Al8Ti6N16S2 | 13.832 | 48 | −33526.06254 |  | −0.809 | 0.0008 |
| Our DFT code | r2scan+rvv10 | 500 | K4Al8Ti6N16S2 | 13.847 | 48 | −33526.07342 |  | −0.732 | 0.0008 |
| Our DFT code | r2scan+rvv10 | 500 | K4Al8Ti6N16S2 | 14.063 | 48 | −33525.59933 |  | −2.702 | 0.0010 |
| Our DFT code | r2scan+rvv10 | 500 | K4Al8Ti6N16S2 | 14.335 | 48 | −33524.25305 |  | −4.995 | 0.0076 |
| Our DFT code | r2scan+rvv10 | 500 | K4Al8Ti6N16S2 | 14.304 | 48 | −33524.25485 |  | −4.792 | 0.0085 |
| Our DFT code | r2scan+rvv10 | 500 | K4Al8Ti6N16S2 | 14.526 | 48 | −33522.28958 | 8.1982 8.3115 | −6.570 | 0.0052 |
| Our DFT code | r2scan+rvv10 | 500 | K4Al8Ti6N16S2 | 14.489 | 32 | −33522.29217 | 8.2189 8.3365 | −6.340 | 0.0019 |
| Our DFT code | r2scan+rvv10 | 500 | K4Al8Ti6N16S2 | 14.653 | 32 | −33519.93365 | 7.6250 8.3822 | −7.679 | 0.0024 |
| Our DFT code | r2scan+rvv10 | 500 | K4Al8Ti6N16S2 | 14.599 | 32 | −33519.94122 | 7.6579 8.4215 | −7.340 | 0.0072 |
| Our DFT code | r2scan+rvv10 | 500 | K4Al8Ti6N16S2 | 14.683 | 32 | −33517.72096 | 7.3398 8.5037 | −7.104 | 0.0047 |
| Our DFT code | r2scan+rvv10 | 500 | K4Al8Ti6N16S2 | 14.643 | 24 | −33517.77328 | 7.3798 8.5481 | −6.763 | 0.0059 |
| Our DFT code | r2scan+rvv10 | 500 | K4Al8Ti6N16S2 | 14.611 | 24 | −33517.77984 | 7.4212 8.5686 | −6.565 | 0.0061 |
| Our DFT code | r2scan+rvv10 | 500 | K4Al8Ti6N16S2 | 14.547 | 32 | −33521.15042 | 7.9374 8.3613 | −6.859 | 0.0101 |
| Our DFT code | r2scan+rvv10 | 500 | K4Al8Ti6N16S2 | 14.611 | 32 | −33518.70159 | 7.3864 8.5425 | −7.400 | 0.0080 |
| Our DFT code | r2scan+rvv10 | 500 | K4Al8Ti6N16S2 | 14.586 | 24 | −33518.70979 | 7.4152 8.5488 | −7.371 | 0.0075 |
| Our DFT code | r2scan+rvv10 | 500 | K4Al8Ti6N16S2 | 14.569 | 24 | −33518.71078 | 7.4270 8.5580 | −7.327 | 0.0039 |
| Our DFT code | r2scan+rvv10 | 500 | K4Al8Ti6N16S2 | 14.592 | 24 | −33518.31044 | 7.3775 8.6433 | −6.269 | 0.0051 |
| Our DFT code | r2scan+rvv10 | 500 | K4Al8Ti6N16S2 | 14.674 | 24 | −33518.32407 | 7.2896 8.5945 | −6.558 | 0.0023 |
